# Inelastic neutron scattering: RbMg2Tl4HgI10, polymorph S253

The nominal charges in RbMg2Tl4HgI10 are Rb +1, Mg +2, Tl +1, Hg +1 and I -1.

Inelastic neutron scattering of polymorph S253: peaks of a powder's coherent one-phonon spectrum at 20 K, from the learned potential's phonons, averaged over Q from 2 to 10 1/Å
A peak is a bin, 0.48 meV wide, that stands over three combined standard errors above the dip between it and any higher one. The search starts after the first bin that lies wholly above 0.1 THz, and at most the ten highest are listed.
| Energy (meV) | THz | S (fm² per meV and atom) | Standard error of S over ten batches of directions |
| --- | --- | --- | --- |
| 1.7 | 0.41 | 1.1072 | ±0.0256 |
| 3.1 | 0.75 | 1.2012 | ±0.0083 |
| 6.5 | 1.56 | 0.3500 | ±0.0033 |
| 9.8 | 2.38 | 0.1281 | ±0.0014 |
| 14.6 | 3.53 | 0.0647 | ±0.0017 |
| 25.2 | 6.08 | 0.0379 | ±0.0010 |
| 30.4 | 7.36 | 0.0853 | ±0.0009 |
| 31.9 | 7.70 | 0.0919 | ±0.0014 |
| 34.3 | 8.28 | 0.0653 | ±0.0017 |
| 35.2 | 8.52 | 0.0414 | ±0.0013 |

Limits and warnings
The bars cover the sampling alone. Incoherent scattering, absorption, scattering by several phonons and the modes' widths are left out, as is which Q and E an instrument can reach.
With the force constants interpolated between the supercell's own wave vectors, S253 has imaginary modes down to 0.05i THz, which are left out of any sum that meets them. They may be artefacts of that interpolation.
In S253 51% of the rms force at 300 K isn't harmonic, so its values at that temperature and above are rough.
For Hg in S253 44% of the rms force isn't harmonic at 100 K, so that element's motion is rough from there.
No separate long-range electric term is added to the phonons, so the splitting of longitudinal from transverse optical modes is missing at Γ and rough near it.
Neutrons are strongly absorbed by natural Hg, and that absorption is left out.

Wall time and hardware
The phonons, the pair distributions and the neutron spectra together, in the learned potential, for S253 (36 atoms in the cell): 12 s on one H100 and 20 CPU cores, both shared with up to five other calculations.
